# Molecular dynamics: survival, melting and thermal motion: Sr3Y13Al4, polymorph S10

Sr3Y13Al4 is treated as an alloy, with no charges.

Heating polymorph S10 at 20 K/ps and zero pressure in the learned potential (480 atoms, classical nuclei, and no surface, so a crystal superheats); ± is the standard error over runs, or half the step between readings if larger
run   mean order stays under 0.25 (K)  all atoms flow (K)  run ended (K)
1     1592                             1711                1870, flowing
2     1353                             1631                1791, flowing
3     1711                             1791                1950, flowing
mean  1552 ± 105                       1711 ± 46

The melt less the crystal, both at 1110 K; ± is from five blocks of 8 ps in all, doubled for their correlation, and leaves out slower swings of the melt, which may not have settled in so short a run
enthalpy, the heat of melting (meV/atom)  92 ± 10
change of volume (Å³/atom)                0.84 ± 0.14

A slab of the crystal beside its melt, which began as a third of the box, 40 ps at each temperature after 4 ps of settling; the rise is between the run's first and last 6 ps, so it misses what melted sooner and can be small where the slab has gone; ± is from the enthalpy's scatter, allowing for its correlation; only growth shows that a run is below the melting point, since a slab can stand this long above it
T (K)  enthalpy's rise (% of the heat of melting)  slab's atoms still in place, steadiest element (%)  melt on the lattice (%)
560    -3 ± 1                                      35                                                  2 to 2
670    -3 ± 1                                      89                                                  1 to 1
780    -5 ± 2                                      6                                                   2 to 2
890    -5 ± 3                                      11                                                  2 to 2
1000   -4 ± 3                                      1                                                   2 to 2
1110   -2 ± 3                                      3                                                   2 to 1
1230   5 ± 4                                       0                                                   2 to 2
1340   -4 ± 4                                      1                                                   3 to 1
1450   10 ± 4                                      0                                                   2 to 3

Fixed temperatures, 50 ps each; ± is from five blocks; the enthalpy is from the crystal at rest; order is 1 at rest, and falls to 0 in a liquid but also where whole layers slide or groups turn; moves are over the last 40 ps, after settling; relaxed is the last frame at 0 K against the start
T set (K)  found (K)  enthalpy (meV/atom)  V (Å³/atom)     mean order  elements' order  atoms beyond 2 Å, 6 Å (%)  relaxed (meV/atom)
300        301        78.4 ± 0.8           31.697 ± 0.016  0.93        0.85 to 0.96     0, 0                       -0.5
400        392        102.8 ± 1.0          31.812 ± 0.015  0.90        0.81 to 0.94     0, 0                       -0.5
500        500        132.1 ± 1.0          31.946 ± 0.032  0.86        0.78 to 0.90     0, 0                       -0.4
625        631        167.8 ± 0.9          32.076 ± 0.038  0.73        0.67 to 0.80     0, 0                       -0.5
725        730        197.2 ± 1.7          32.636 ± 0.056  0.40        0.36 to 0.48     0, 0                       -0.1

Straight lines through the runs set at 300, 400, 500, 625 and 725 K, against the temperatures found; within that range Al's order falls from 0.96 to 0.48, Sr's order falls from 0.85 to 0.36 and Y's order falls from 0.94 to 0.38
volume expansion (10⁻⁶/K)  61 ± 14
heat capacity (k/atom)     3.20 ± 0.04

Motion with no defects put in: the thermal factor B at 300 K, which is 8π² times an atom's variance along one direction, among those that kept to one site; and the moves from start to end of 40 ps at 725 K; D is an upper limit where under two atoms went 6 Å
element  B (Å²)       atoms in B  atoms beyond 2 Å  beyond 6 Å  D (cm²/s)
Al       1.60 ± 0.01  96          0 of 96           0           not resolved
Sr       2.77 ± 0.04  58          1 of 72           0           not resolved
Y        1.44 ± 0.01  312         0 of 312          0           not resolved

Wall time and hardware
Molecular dynamics (heating, beside the melt, fixed temperatures) in the learned potential, 480 to 1440 atoms, 322139 configurations: 2545 s on one NVIDIA H100 shared with up to 1 other run
